# Charges and bonding: SrVPo3, polymorph S40

The nominal charges in SrVPo3 are Sr +2, V +4 and Po -2.

Charges and bonding of SrVPo3 in polymorph S40
Structure: S40 (P1), 60 atoms
Spins: collinear, with opposed sublattices, the lowest order found in this cell; U − J: V 2.2 eV, as calculated in VASP for this composition, chosen within the range tried to match HSE06's moment
Method: Bader basins of the density in r²SCAN+U with rVV10, by critic2

Bader charges (e) and basin volumes (Å³), as each element's mean (± is the change with lighter settings and to HSE06, and at least 0.01)
Sr: +1.43 ± 0.01, nominal charge +2, volume 20.9, sites from +1.42 to +1.45
V: +1.00 ± 0.05, nominal charge +4, volume 14.3, sites from +0.86 to +1.10
Po: -0.81 ± 0.02, nominal charge -2, volume 42.8, sites from -1.21 to -0.44
Nominal charges are assumed with the formula, for every polymorph alike, and need not be this structure's oxidation states

Hirshfeld charges (e), as each element's mean
Sr +0.15, V +0.04, Po -0.06

Least density on the line between neighbours (e/Å³), as a mean, with their mean distance and the ELF there
V–Po: 0.27 at 2.86 Å, ELF 0.25
Po–Po: 0.21 at 3.28 Å, ELF 0.37
V–V: 0.19 at 3.04 Å, ELF 0.29
Sr–Po: 0.09 at 3.55 Å, ELF 0.08
Sr–V: 0.05 at 4.14 Å, ELF 0.04
Sr–Sr: 0.03 at 4.51 Å, ELF 0.06

Range of the smooth density's electrostatic energy at the nuclei, among each element's sites (eV; not core levels: no exchange, correlation or one-centre terms)
Sr 0.41, V 0.73, Po 1.40

Moments of 0.1 μB or more, in spheres (radii V 1.18 Å, Po 1.23 Å; the spin outside is missed, so projected moments can be larger)
V +2.41, -2.29, +2.20, +2.19, +2.26, -2.22, -2.23, -2.26, +2.21, -2.12, -2.26, -2.25; Po +0.12, +0.19

Wall time and hardware
r²SCAN+rVV10+U, self-consistent (for the charges), in VASP at 600 eV, 60 atoms of S40 (P1), 4 k-points, 525 bands: 5503 s on 60 CPU cores (AMD EPYC)
r²SCAN+rVV10+U, ELF of converged orbitals (for the charges), in VASP at 600 eV, 60 atoms of S40 (P1), 4 k-points, 525 bands: 42 s on 60 CPU cores (AMD EPYC)
r²SCAN+U, self-consistent (for the charges' error bars), in VASP at 500 eV, 60 atoms of S40 (P1), 1 k-point, 525 bands: 2741 s on 30 CPU cores (AMD EPYC)
HSE06, self-consistent from converged r²SCAN+U orbitals (for the charges' error bars), in VASP at 500 eV, 60 atoms of S40 (P1), 1 k-point, 510 bands: 3043 s on 30 CPU cores (AMD EPYC)
Bader basins in critic2, 60 atoms of S40 (P1), grid 144×216×240: 26.0 s with 16 CPU threads (AMD EPYC)
Hirshfeld charges in critic2, 60 atoms of S40 (P1), grid 144×216×240: 25.9 s with 16 CPU threads (AMD EPYC)
